# Thermal conductivity of the lattice: ZnFeNiI6, polymorph S188

The DFT runs are in VASP (r²SCAN+rVV10).

The nominal charges in ZnFeNiI6 are Zn +2, Fe +2, Ni +2 and I -1.

Thermal conductivity of the lattice of polymorph S188, from three-phonon and isotope scattering in the learned potential (phono3py, relaxation times, with the terms between branches)
| T (K) | Mean over directions (W/(m K)) | Share from coherence between branches |
| --- | --- | --- |
| 100 | 4.85 | 2% |
| 200 | 2.44 | 6% |
| 300 | 1.68 | 9% |
| 600 | 0.918 | 18% |
| 900 | 0.663 | 24% |

At 300 K, in W/(m K)
| Mean | Error bar | Along a | Along b | Along c | Mean with 30 nm grains |
| --- | --- | --- | --- | --- | --- |
| 1.68 | ±0.13 | 2.76 | 2.02 | 0.283 | 1.24 |

Sources of the error bar of S188, added in quadrature
| Source | Arithmetic | Change (W/(m K)) |
| --- | --- | --- |
| Mesh, carried on to an endless one | (1.676 − 1.643)/(∛(405/168) − 1) | 0.097 |
| Range of the constants | 1.570 − 1.643 | −0.073 |
| The potential against DFT, in the particle part | 1.517 × (1.03²/1.01^3.5 − 1) | 0.037 |
| The potential against DFT, in the coherence | 0.159 × (1/√1.01 − 1) | −0.001 |

Diffusivity κ/C and effusivity √(κC) of S188, from the mean conductivity and the harmonic heat capacity
| T (K) | κ (W/(m K)) | C (MJ/(m³ K)) | Diffusivity (mm²/s) | Effusivity (W √s/(m² K)) |
| --- | --- | --- | --- | --- |
| 100 | 4.85 | 1.06 | 4.57 | 2270 |
| 300 | 1.68 | 1.27 | 1.32 | 1460 |
| 600 | 0.918 | 1.30 | 0.709 | 1090 |

The modes of S188 at 300 K, with medians weighted by the heat carried as particles
| Median frequency (THz) | Speed (km/s) | Lifetime (ps) | Mean free path (nm) |
| --- | --- | --- | --- |
| 1.4 | 1.33 | 7.9 | 10 |

Anharmonicity of S188
| T (K) | Width ÷ frequency, capped at 100%, mean by heat capacity | Heat capacity in overdamped modes | Anharmonic share of the rms force |
| --- | --- | --- | --- |
| 100 | 0.7% | 0.0% | 20% |
| 300 | 2.2% | 0.0% | 33% |
| 600 | 4.5% | 0.0% | 43% |

The potential's forces over r²SCAN+rVV10's (with 2 of the cell's spins up and 2 down, and U = 2.20 eV on Fe and 2.30 eV on Ni, from the calculation of U), in a shaken cell of S188
| Part | Ratio | Rms miss |
| --- | --- | --- |
| Harmonic | 1.01 | 7% |
| Anharmonic | 1.03 | 13% |

Limits and warnings
The bar is the mean's alone, and covers the mesh and the range of the third-order constants, and the potential's difference from DFT. It doesn't cover the harmonic supercell's size, four-phonon scattering, the shift of frequencies with temperature or defects, which may matter more.
The potential has no spins, so magnetic order, its heat capacity and its coupling to the lattice are left out.
In S188 43% of the rms force at 600 K isn't harmonic, so its values at that temperature and above are rough.
No separate long-range electric term is added to the phonons, so the splitting of longitudinal from transverse optical modes is missing at Γ and rough near it.
The values are for a perfect crystal, and assume that the phase survives at each temperature.

Wall time and hardware
The test of anharmonicity, the third-order constants and phono3py's three runs, in the learned potential, for S188 (18 atoms in the cell): 409 s on one H100 and 20 CPU cores, both shared with up to five other calculations.
Three self-consistent points with forces in r²SCAN+rVV10 (VASP, without symmetry), for S188 (18 atoms in the cell): 128 min on 16 CPU cores.




Further known sources of error: the mesh of k-points or wave vectors.